# Searches of neighbouring compositions: Cs8Na8LiGaCuAgCl20

DFT here is VASP in r²SCAN+rVV10. “The potential” is a learned interatomic potential.

Cs7Na5LiGaCuAgCl16, as DFT relaxed it:
P1; a 10.190, b 10.220, c 11.288, α 114.8, β 96.5, γ 113.3
Cs 0.425 0.463 0.663
Cs 0.184 0.725 0.652
Cs 0.057 0.032 0.379
Cs 0.316 0.779 0.350
Cs 0.683 0.214 0.663
Cs 0.566 0.525 0.336
Cs 0.807 0.279 0.340
Na 0.090 0.247 0.094
Na 0.902 0.759 0.921
Na 0.144 0.505 0.915
Na 0.595 0.737 0.091
Na 0.336 0.997 0.094
Li 0.362 0.221 0.906
Ga 0.875 0.918 0.678
Cu 0.865 0.532 0.100
Ag 0.650 0.016 0.920
Cl 0.137 0.011 0.918
Cl 0.580 0.839 0.656
Cl 0.313 0.097 0.666
Cl 0.403 0.765 0.936
Cl 0.934 0.639 0.330
Cl 0.335 0.457 0.051
Cl 0.097 0.749 0.085
Cl 0.202 0.416 0.367
Cl 0.686 0.525 0.950
Cl 0.041 0.356 0.645
Cl 0.803 0.626 0.646
Cl 0.905 0.310 0.969
Cl 0.447 0.169 0.371
Cl 0.834 0.984 0.075
Cl 0.548 0.210 0.046
Cl 0.685 0.910 0.363
Cs has 8 Cl at 3.35–4.00 Å; Na has 5 Cl at 2.62–2.84 Å; Li has 4 Cl at 2.35–2.51 Å; Ga has 3 Cl at 2.62–3.09 Å; Cu has 4 Cl at 2.25–2.61 Å; Ag has 5 Cl at 2.57–2.88 Å.

The relaxation of Cs7Na5LiGaCuAgCl16 on the coarser k-mesh, printed by the script:
step   energy/eV  volume/Å³  force/(eV/Å)  pressure/GPa  cycles
   1  -397.54611    921.687        0.2263         0.009      19
   2     -397.53    940.239        0.2265        -0.361      19
   3  -397.56775    923.744        0.0226          0.05      13

VASP's OSZICAR for Cs7Na5LiGaCuAgCl16, on the final 3×3×3 k-mesh:
       N       E                     dE             d eps       ncg     rms          rms(c)
DAV:   1     0.321992969836E+04    0.32199E+04   -0.11487E+05  4812   0.165E+03
DAV:   2     0.122503316646E+03   -0.30974E+04   -0.29494E+04  6108   0.515E+02
DAV:   3    -0.421139882421E+03   -0.54364E+03   -0.52785E+03  6928   0.245E+02
DAV:   4    -0.462322852151E+03   -0.41183E+02   -0.40374E+02  6952   0.723E+01
DAV:   5    -0.464792563827E+03   -0.24697E+01   -0.24566E+01  7816   0.184E+01
DAV:   6    -0.464899011594E+03   -0.10645E+00   -0.10610E+00  7608   0.298E+00    0.179E+01
DAV:   7    -0.404181234782E+03    0.60718E+02   -0.14196E+01  6168   0.156E+01    0.166E+01
DAV:   8    -0.402406593897E+03    0.17746E+01   -0.13308E+00  7280   0.402E+00    0.149E+01
DAV:   9    -0.397400310552E+03    0.50063E+01   -0.15067E+01  6656   0.178E+01    0.990E+00
DAV:  10    -0.397594303182E+03   -0.19399E+00   -0.37502E+00  6488   0.643E+00    0.962E+00
DAV:  11    -0.397599345570E+03   -0.50424E-02   -0.21617E-01  7112   0.178E+00    0.981E+00
DAV:  12    -0.397651809306E+03   -0.52464E-01   -0.33096E-02  7728   0.178E+00    0.104E+01
DAV:  13    -0.397424151633E+03    0.22766E+00   -0.10827E+00  6088   0.119E+01    0.580E+00
DAV:  14    -0.397838138066E+03   -0.41399E+00   -0.29202E+00  7176   0.104E+01    0.450E+00
DAV:  15    -0.397708481121E+03    0.12966E+00   -0.35298E-01  6616   0.317E+00    0.393E+00
DAV:  16    -0.397629347900E+03    0.79133E-01   -0.14811E-01  7624   0.221E+00    0.328E+00
DAV:  17    -0.397564335817E+03    0.65012E-01   -0.31576E-01  7368   0.401E+00    0.238E+00
DAV:  18    -0.397572238677E+03   -0.79029E-02   -0.90704E-02  7592   0.140E+00    0.212E+00
DAV:  19    -0.397573009269E+03   -0.77059E-03   -0.44030E-03  7536   0.246E-01    0.223E+00
DAV:  20    -0.397572804025E+03    0.20524E-03   -0.44766E-04  7288   0.583E-02    0.230E+00
DAV:  21    -0.397572550504E+03    0.25352E-03   -0.16155E-03  6824   0.347E-01    0.235E+00
DAV:  22    -0.397572746850E+03   -0.19635E-03   -0.65267E-04  6976   0.133E-01    0.226E+00
DAV:  23    -0.397574216087E+03   -0.14692E-02   -0.96106E-03  7707   0.991E-01    0.185E+00
DAV:  24    -0.397598788065E+03   -0.24572E-01   -0.78965E-02  7992   0.214E+00    0.835E+00
DAV:  25    -0.397603039036E+03   -0.42510E-02   -0.20070E-02  5763   0.371E-01    0.908E+00
DAV:  26    -0.397596446883E+03    0.65922E-02   -0.37552E-03  7320   0.279E-01    0.806E+00
DAV:  27    -0.397585729360E+03    0.10718E-01   -0.73074E-03  7579   0.698E-01    0.644E+00
DAV:  28    -0.397582552641E+03    0.31767E-02   -0.44335E-03  7304   0.190E-01    0.509E+00
DAV:  29    -0.397572859027E+03    0.96936E-02   -0.11584E-02  7800   0.898E-01    0.195E+00
DAV:  30    -0.397568261175E+03    0.45979E-02   -0.21845E-02  7712   0.130E+00    0.997E-01
DAV:  31    -0.397568807785E+03   -0.54661E-03   -0.71221E-03  6208   0.208E-01    0.935E-01
DAV:  32    -0.397568820852E+03   -0.13067E-04   -0.43101E-04  7520   0.590E-02    0.110E+00
DAV:  33    -0.397568787336E+03    0.33516E-04   -0.46677E-05  5232   0.458E-02    0.981E-01
DAV:  34    -0.397568443976E+03    0.34336E-03   -0.40782E-04  7160   0.114E-01    0.168E-01
DAV:  35    -0.397568420854E+03    0.23122E-04   -0.14997E-04  6088   0.505E-02    0.148E-01
DAV:  36    -0.397568381060E+03    0.39795E-04   -0.55984E-05  5216   0.713E-02    0.148E-01
DAV:  37    -0.397568312823E+03    0.68237E-04   -0.17917E-04  6248   0.106E-01    0.175E-01
DAV:  38    -0.397568217502E+03    0.95321E-04   -0.64526E-05  5648   0.259E-02    0.135E-01
DAV:  39    -0.397568202332E+03    0.15170E-04   -0.10148E-05  3835   0.358E-02    0.126E-01
DAV:  40    -0.397568191131E+03    0.11201E-04   -0.60074E-06  3336   0.275E-02    0.124E-01
DAV:  41    -0.397568193741E+03   -0.26093E-05   -0.36675E-05  4371   0.407E-02
   1 F= -.39756819E+03 E0= -.39756819E+03  d E =-.690938E-30

Cs5Na6LiGaCuAgCl15, as DFT relaxed it:
P1; a 5.565, b 7.779, c 20.762, α 84.2, β 82.4, γ 69.6
Cs 0.486 0.222 0.796
Cs 0.500 0.385 0.608
Cs 0.513 0.574 0.400
Cs 0.505 0.792 0.197
Cs 0.494 0.012 0.996
Na 0.203 0.131 0.466
Na 0.199 0.343 0.259
Na 0.189 0.563 0.054
Na 0.826 0.807 0.545
Na 0.820 0.023 0.339
Na 0.811 0.449 0.925
Li 0.137 0.781 0.858
Ga 0.171 0.995 0.661
Cu 0.729 0.677 0.751
Ag 0.814 0.237 0.133
Cl 0.999 0.902 0.097
Cl 0.007 0.090 0.895
Cl 0.943 0.400 0.714
Cl 0.013 0.472 0.502
Cl 0.009 0.683 0.299
Cl 0.703 0.538 0.052
Cl 0.703 0.770 0.854
Cl 0.735 0.919 0.667
Cl 0.712 0.115 0.465
Cl 0.709 0.325 0.256
Cl 0.302 0.259 0.135
Cl 0.289 0.495 0.927
Cl 0.283 0.716 0.745
Cl 0.322 0.819 0.543
Cl 0.310 0.041 0.341
Cs has 8 Cl at 3.36–3.82 Å; Na has 5 Cl at 2.64–2.81 Å; Li has 4 Cl at 2.41–2.47 Å; Ga has 4 Cl at 2.59–3.00 Å; Cu has 4 Cl at 2.23–2.44 Å; Ag has 5 Cl at 2.59–2.79 Å.

The relaxation of Cs5Na6LiGaCuAgCl15 on the coarser k-mesh, printed by the script:
step   energy/eV  volume/Å³  force/(eV/Å)  pressure/GPa  cycles
   1  -337.67325    836.139        0.2328        -0.081      22
   2  -337.65618    819.519        0.2355         0.385      13
   3  -337.69421    833.268        0.0891         0.062      12
   4  -337.69061     832.18         0.136         0.121      12
   5  -337.69764    833.358        0.0284         0.049      14

VASP's OSZICAR for Cs5Na6LiGaCuAgCl15, on the final 5×3×1 k-mesh:
       N       E                     dE             d eps       ncg     rms          rms(c)
DAV:   1    -0.337866779219E+03   -0.33787E+03   -0.76282E+00  3136   0.133E+01    0.591E+00
DAV:   2    -0.337717183570E+03    0.14960E+00   -0.23683E+00  3848   0.124E+01    0.395E+00
DAV:   3    -0.337696433964E+03    0.20750E-01   -0.43250E-01  4048   0.342E+00    0.235E+00
DAV:   4    -0.337697370271E+03   -0.93631E-03   -0.69932E-02  4008   0.938E-01    0.194E+00
DAV:   5    -0.337698621362E+03   -0.12511E-02   -0.15800E-02  3376   0.405E-01    0.169E+00
DAV:   6    -0.337700040725E+03   -0.14194E-02   -0.15205E-02  4120   0.492E-01    0.170E+00
DAV:   7    -0.337703687212E+03   -0.36465E-02   -0.20473E-02  3560   0.412E-01    0.974E-01
DAV:   8    -0.337698988326E+03    0.46989E-02   -0.94160E-03  3328   0.322E-01    0.125E+00
DAV:   9    -0.337699491861E+03   -0.50353E-03   -0.26823E-03  3272   0.157E-01    0.183E+00
DAV:  10    -0.337699057431E+03    0.43443E-03   -0.12932E-03  3944   0.122E-01    0.145E+00
DAV:  11    -0.337698810884E+03    0.24655E-03   -0.12681E-03  3712   0.113E-01    0.680E-01
DAV:  12    -0.337698796301E+03    0.14583E-04   -0.21779E-04  3000   0.483E-02    0.719E-01
DAV:  13    -0.337698782923E+03    0.13378E-04   -0.44775E-05  3248   0.182E-02    0.722E-01
DAV:  14    -0.337698770864E+03    0.12059E-04   -0.25875E-06  2048   0.884E-03    0.685E-01
DAV:  15    -0.337698617690E+03    0.15317E-03   -0.36954E-05  2792   0.263E-02    0.294E-01
DAV:  16    -0.337698581846E+03    0.35844E-04   -0.79969E-05  3280   0.235E-02    0.158E-01
DAV:  17    -0.337698582279E+03   -0.43324E-06   -0.88599E-06  1936   0.106E-02
   1 F= -.33769858E+03 E0= -.33769858E+03  d E =-.385197E-23

CsGaCl4, as DFT relaxed it:
Pnma; a 11.594, b 7.001, c 9.300, α 90.0, β 90.0, γ 90.0
Cs 4c 0.320 0.750 0.666
Ga 4c 0.930 0.750 0.307
Cl 4c 0.218 0.250 0.547
Cl 4c 0.404 0.250 0.916
Cl 8d 0.416 0.500 0.333
Cs has 10 Cl at 3.49–3.86 Å; Ga has 4 Cl at 2.17–2.19 Å.

The relaxation of CsGaCl4 on the coarser k-mesh, printed by the script:
step   energy/eV  volume/Å³  force/(eV/Å)  pressure/GPa  cycles
   1  -284.43682    796.795         0.022        -0.528      14
   2  -284.48496    780.965        0.0223          -0.3      10
   3  -284.51637    754.845        0.0361         0.081      13

VASP's OSZICAR for CsGaCl4, on the final 4×3×2 k-mesh:
       N       E                     dE             d eps       ncg     rms          rms(c)
DAV:   1    -0.284602714583E+03   -0.28460E+03   -0.57695E+00  4072   0.152E+01    0.604E+00
DAV:   2    -0.284542621224E+03    0.60093E-01   -0.51871E-01  4928   0.889E+00    0.426E+00
DAV:   3    -0.284555179309E+03   -0.12558E-01   -0.12614E-01  5480   0.250E+00    0.236E+00
DAV:   4    -0.284553053912E+03    0.21254E-02   -0.24967E-02  5816   0.159E+00    0.123E+00
DAV:   5    -0.284552899857E+03    0.15405E-03   -0.49824E-03  5336   0.263E-01    0.632E-01
DAV:   6    -0.284551774070E+03    0.11258E-02   -0.12782E-03  5768   0.225E-01    0.234E-01
DAV:   7    -0.284552219967E+03   -0.44590E-03   -0.25226E-04  5440   0.120E-01    0.179E-01
DAV:   8    -0.284551794375E+03    0.42559E-03   -0.73302E-05  4920   0.355E-02    0.161E-01
DAV:   9    -0.284552180191E+03   -0.38582E-03   -0.11094E-05  3032   0.320E-02    0.153E-01
DAV:  10    -0.284552124876E+03    0.55314E-04   -0.37561E-06  2880   0.118E-02    0.108E-01
DAV:  11    -0.284552066560E+03    0.58317E-04   -0.24969E-06  2880   0.175E-02    0.601E-02
DAV:  12    -0.284552027850E+03    0.38710E-04   -0.10695E-06  2880   0.109E-02    0.288E-02
DAV:  13    -0.284551997961E+03    0.29889E-04   -0.12219E-06  2776   0.406E-03    0.524E-03
DAV:  14    -0.284551996713E+03    0.12473E-05   -0.57070E-07  2608   0.404E-03
   1 F= -.28455200E+03 E0= -.28455200E+03  d E =-.113476E-15

The lowest states of the two searches for Cs6Na6LiGaCuAgCl16, in the potential:
group  atoms  Å³/atom  meV/atom
P1        64    28.68       0.0
P1        64    28.68       0.0
P1        64    28.74       0.4
P1        64    28.68       0.4
P1        64    28.65       1.0
P1        64    28.71       1.1
P1        32    28.98      13.7
P1        64    29.02      13.8
P1        64    29.08      13.8
P1        64    28.94      14.3
P1        64    29.36      14.3
P1        64    29.14      14.6

The lowest of them:
P1; a 6.978, b 6.985, c 39.202, α 91.9, β 94.4, γ 105.2
Cs 0.732 0.814 0.406
Cs 0.638 0.261 0.223
Cs 0.049 0.210 0.043
Cs 0.456 0.148 0.477
Cs 0.136 0.760 0.223
Cs 0.881 0.070 0.892
Cs 0.174 0.842 0.968
Cs 0.789 0.510 0.719
Cs 0.375 0.566 0.889
Cs 0.194 0.461 0.541
Cs 0.665 0.347 0.968
Cs 0.293 0.013 0.720
Na 0.104 0.241 0.154
Na 0.200 0.803 0.338
Na 0.578 0.222 0.108
Na 0.670 0.781 0.290
Na 0.601 0.739 0.153
Na 0.689 0.292 0.338
Na 0.077 0.724 0.108
Na 0.348 0.051 0.828
Na 0.733 0.472 0.611
Na 0.759 0.989 0.654
Na 0.240 0.979 0.610
Na 0.320 0.535 0.781
Li 0.241 0.504 0.651
Li 0.841 0.014 0.786
Ga 0.574 0.734 0.036
Ga 0.775 0.876 0.537
Cu 0.134 0.440 0.439
Cu 0.215 0.306 0.375
Ag 0.169 0.284 0.290
Ag 0.841 0.543 0.830
Cl 0.349 0.989 0.152
Cl 0.944 0.048 0.335
Cl 0.833 0.978 0.111
Cl 0.418 0.116 0.389
Cl 0.512 0.110 0.040
Cl 0.955 0.182 0.466
Cl 0.636 0.760 0.222
Cl 0.424 0.031 0.293
Cl 0.851 0.486 0.151
Cl 0.442 0.545 0.335
Cl 0.330 0.475 0.110
Cl 0.021 0.511 0.386
Cl 0.949 0.672 0.041
Cl 0.414 0.640 0.466
Cl 0.138 0.262 0.224
Cl 0.921 0.535 0.294
Cl 0.511 0.233 0.651
Cl 0.079 0.274 0.820
Cl 0.007 0.246 0.615
Cl 0.878 0.574 0.895
Cl 0.719 0.507 0.542
Cl 0.168 0.347 0.964
Cl 0.796 0.012 0.725
Cl 0.574 0.299 0.789
Cl 0.005 0.740 0.650
Cl 0.601 0.818 0.820
Cl 0.469 0.708 0.615
Cl 0.385 0.068 0.896
Cl 0.150 0.937 0.542
Cl 0.674 0.846 0.971
Cl 0.285 0.511 0.712
Cl 0.069 0.779 0.790
Cs has 6 to 8 Cl at 3.36–4.02 Å; Na has 5 or 6 Cl at 2.62–2.92 Å; Li has 4 Cl at 2.36–2.62 Å; Ga has 2 or 3 Cl at 2.52–2.78 Å; Cu has 3 or 4 Cl at 2.23–2.63 Å; Ag has 5 Cl at 2.53–2.88 Å.

The lowest states of the two searches for Cs5Na6LiGaCuAgCl15, in the potential:
group  atoms  Å³/atom  meV/atom
P1        30    27.87       0.0
P1        30    27.86       0.1
P1        30    27.89       0.2
P1        60    27.87       0.2
P1        60    27.89       0.4
P1        30    27.86       0.5
P1        60    27.95       3.0
P1        60    27.94       3.3
P1        60    27.93       3.4
P1        60    27.93       3.5
P1        60    27.95       3.9
P1        60    28.05       3.9

The lowest of them:
P1; a 5.582, b 7.798, c 20.747, α 84.0, β 82.4, γ 69.4
Cs 0.487 0.222 0.797
Cs 0.500 0.391 0.607
Cs 0.513 0.576 0.400
Cs 0.505 0.793 0.197
Cs 0.494 0.009 0.996
Na 0.202 0.135 0.464
Na 0.198 0.344 0.258
Na 0.191 0.562 0.055
Na 0.825 0.812 0.543
Na 0.819 0.024 0.338
Na 0.810 0.448 0.926
Li 0.134 0.780 0.859
Ga 0.175 0.991 0.663
Cu 0.737 0.673 0.751
Ag 0.814 0.237 0.133
Cl 0.999 0.903 0.097
Cl 0.007 0.089 0.895
Cl 0.948 0.392 0.713
Cl 0.012 0.474 0.503
Cl 0.009 0.683 0.299
Cl 0.702 0.540 0.053
Cl 0.704 0.770 0.855
Cl 0.724 0.923 0.667
Cl 0.709 0.121 0.464
Cl 0.707 0.329 0.256
Cl 0.305 0.255 0.134
Cl 0.290 0.493 0.928
Cl 0.283 0.706 0.748
Cl 0.322 0.822 0.541
Cl 0.311 0.039 0.339
Cs has 8 Cl at 3.35–3.80 Å; Na has 5 Cl at 2.65–2.82 Å; Li has 4 Cl at 2.40–2.47 Å; Ga has 4 Cl at 2.62–2.93 Å; Cu has 4 Cl at 2.27–2.47 Å; Ag has 5 Cl at 2.59–2.79 Å.

The lowest states of the two searches for Cs6Na5LiGaCuAgCl15, in the potential:
group  atoms  Å³/atom  meV/atom
P1        30    29.09       0.0
P1        30    30.12       0.0
P1        60    30.09       0.0
P1        60    30.05       0.8
P1        60    30.22       2.5
P1        60    29.99       3.3
P1        30    29.02       4.5
P1        60    29.04       4.8
P1        60    29.61       6.8
P1        30    28.77       7.1
P1        60    29.50       7.2
P1        60    28.86       7.4

The lowest of them:
P1; a 7.164, b 10.255, c 12.210, α 92.6, β 91.3, γ 103.0
Cs 0.502 0.153 0.236
Cs 0.066 0.311 0.988
Cs 0.222 0.658 0.825
Cs 0.828 0.898 0.052
Cs 0.824 0.706 0.556
Cs 0.218 0.465 0.401
Na 0.729 0.606 0.236
Na 0.112 0.197 0.660
Na 0.662 0.475 0.857
Na 0.629 0.267 0.577
Na 0.959 0.996 0.376
Li 0.215 0.705 0.142
Ga 0.425 0.037 0.867
Cu 0.387 0.890 0.434
Ag 0.591 0.936 0.724
Cl 0.304 0.093 0.483
Cl 0.103 0.041 0.834
Cl 0.344 0.750 0.578
Cl 0.607 0.845 0.311
Cl 0.338 0.906 0.036
Cl 0.704 0.428 0.395
Cl 0.906 0.382 0.727
Cl 0.793 0.044 0.567
Cl 0.007 0.176 0.228
Cl 0.530 0.242 0.970
Cl 0.081 0.770 0.305
Cl 0.716 0.734 0.811
Cl 0.406 0.404 0.685
Cl 0.393 0.546 0.127
Cl 0.918 0.590 0.046
Cs has 7 or 8 Cl at 3.25–4.17 Å; Na has 5 Cl at 2.62–2.94 Å; Li has 4 Cl at 2.29–2.49 Å; Ga has 3 Cl at 2.35–2.52 Å; Cu has 4 Cl at 2.30–2.69 Å; Ag has 3 Cl at 2.57–2.83 Å; Ga–Ag contacts of 2.45 Å.

The lowest states of the two searches for Cs5Na5LiGaCuAgCl14, in the potential:
group  atoms  Å³/atom  meV/atom
P1        56    28.39       0.0
P1        56    28.91       2.3
P1        56    28.88       2.4
P1        28    28.89       2.6
P1        28    28.57       2.8
P1        56    28.56       3.2
P1        28    27.91      11.1
P1        56    28.06      11.7
P1        28    28.13      11.7
P1        28    28.11      11.8
P1        28    28.00      11.9
P1        56    27.82      12.0

The lowest of them:
P1; a 8.982, b 9.751, c 18.507, α 87.8, β 79.5, γ 86.5
Cs 0.862 0.373 0.148
Cs 0.122 0.476 0.296
Cs 0.081 0.954 0.318
Cs 0.587 0.928 0.377
Cs 0.912 0.873 0.100
Cs 0.928 0.499 0.608
Cs 0.056 0.493 0.804
Cs 0.122 0.985 0.810
Cs 0.596 0.915 0.872
Cs 0.860 0.938 0.599
Na 0.379 0.953 0.097
Na 0.368 0.575 0.074
Na 0.418 0.207 0.215
Na 0.521 0.702 0.211
Na 0.236 0.215 0.498
Na 0.335 0.929 0.596
Na 0.556 0.443 0.806
Na 0.399 0.220 0.685
Na 0.471 0.694 0.693
Na 0.234 0.225 0.982
Li 0.218 0.698 0.464
Li 0.175 0.705 0.944
Ga 0.695 0.315 0.445
Ga 0.736 0.316 0.953
Cu 0.481 0.451 0.403
Cu 0.553 0.507 0.523
Ag 0.735 0.572 0.402
Ag 0.748 0.561 0.969
Cl 0.221 0.749 0.178
Cl 0.594 0.744 0.051
Cl 0.797 0.664 0.268
Cl 0.244 0.922 0.980
Cl 0.379 0.261 0.360
Cl 0.564 0.974 0.200
Cl 0.923 0.257 0.483
Cl 0.171 0.160 0.161
Cl 0.534 0.183 0.006
Cl 0.790 0.217 0.331
Cl 0.144 0.499 0.016
Cl 0.386 0.656 0.352
Cl 0.494 0.446 0.175
Cl 0.964 0.687 0.441
Cl 0.159 0.743 0.669
Cl 0.575 0.743 0.540
Cl 0.739 0.652 0.754
Cl 0.220 0.940 0.474
Cl 0.335 0.257 0.833
Cl 0.497 0.967 0.701
Cl 0.925 0.170 0.989
Cl 0.139 0.169 0.643
Cl 0.565 0.143 0.515
Cl 0.774 0.236 0.832
Cl 0.286 0.484 0.520
Cl 0.350 0.660 0.840
Cl 0.560 0.430 0.645
Cl 0.929 0.753 0.921
Cs has 6 to 9 Cl at 3.29–4.08 Å; Na has 4 to 6 Cl at 2.52–3.30 Å; Li has 4 Cl at 2.29–2.40 Å; Ga has 3 Cl at 2.32–2.36 Å; Cu has 3 Cl at 2.35–2.53 Å; Ag has 2 Cl at 2.56–2.63 Å; Cu–Ag contacts of 2.60–2.63 Å; Cu–Cu contacts of 2.51 Å; Ga–Ag contacts of 2.43 Å.

The lowest states of the two searches for Cs5Na7LiGaCuAgCl16, in the potential:
group  atoms  Å³/atom  meV/atom
P1        32    28.69       0.0
P1        64    27.92       1.9
P1        32    28.65       2.2
P1        32    27.38       2.5
P1        64    27.86       2.9
P1        64    28.31       2.9
P1        64    28.08       3.0
P1        64    27.80       3.4
P1        64    27.85       4.2
P1        64    28.07       4.4
P1        64    27.92       4.7
P1        64    28.07       4.7

The lowest of them:
P1; a 9.832, b 10.317, c 11.137, α 117.4, β 100.3, γ 103.8
Cs 0.924 0.981 0.129
Cs 0.627 0.306 0.145
Cs 0.314 0.823 0.853
Cs 0.606 0.432 0.807
Cs 0.070 0.311 0.699
Na 0.883 0.662 0.653
Na 0.759 0.018 0.769
Na 0.180 0.459 0.322
Na 0.036 0.610 0.114
Na 0.300 0.911 0.533
Na 0.540 0.696 0.220
Na 0.918 0.833 0.456
Li 0.168 0.229 0.985
Ga 0.600 0.132 0.404
Cu 0.517 0.588 0.560
Ag 0.374 0.189 0.412
Cl 0.514 0.079 0.782
Cl 0.822 0.320 0.447
Cl 0.579 0.947 0.167
Cl 0.078 0.668 0.504
Cl 0.657 0.632 0.440
Cl 0.669 0.772 0.803
Cl 0.312 0.452 0.564
Cl 0.268 0.200 0.174
Cl 0.991 0.638 0.882
Cl 0.302 0.700 0.289
Cl 0.958 0.302 0.042
Cl 0.723 0.016 0.508
Cl 0.135 0.032 0.432
Cl 0.359 0.408 0.978
Cl 0.026 0.993 0.762
Cl 0.792 0.660 0.166
Cs has 6 to 8 Cl at 3.33–3.89 Å; Na has 4 to 6 Cl at 2.59–3.03 Å; Li has 4 Cl at 2.34–2.45 Å; Ga has 3 Cl at 2.34–2.38 Å; Cu has 3 Cl at 2.19–2.38 Å; Ag has 3 Cl at 2.62–2.74 Å; Ga–Ag contacts of 2.44 Å.

The lowest states of the two searches for Cs7Na5LiGaCuAgCl16, in the potential:
group  atoms  Å³/atom  meV/atom
P1        32    28.80       0.0
P1        32    28.76       0.1
P1        64    28.78       0.2
P1        64    28.83       0.4
P1        32    28.76       0.4
P1        32    28.74       0.6
P1        32    28.66       0.6
P1        32    28.74       0.7
P1        64    28.65       0.9
P1        64    28.67       0.9
P1        64    28.67       1.0
P1        64    28.94       1.2

The lowest of them:
P1; a 10.160, b 10.180, c 11.315, α 114.9, β 96.7, γ 112.9
Cs 0.426 0.463 0.661
Cs 0.184 0.725 0.652
Cs 0.057 0.032 0.378
Cs 0.317 0.781 0.352
Cs 0.681 0.214 0.661
Cs 0.566 0.525 0.339
Cs 0.808 0.281 0.343
Na 0.090 0.248 0.096
Na 0.903 0.760 0.922
Na 0.145 0.504 0.914
Na 0.594 0.736 0.091
Na 0.337 0.996 0.094
Li 0.363 0.221 0.907
Ga 0.876 0.920 0.676
Cu 0.861 0.525 0.098
Ag 0.648 0.016 0.920
Cl 0.138 0.012 0.918
Cl 0.578 0.840 0.657
Cl 0.313 0.098 0.667
Cl 0.402 0.762 0.932
Cl 0.934 0.639 0.332
Cl 0.336 0.458 0.054
Cl 0.098 0.750 0.087
Cl 0.203 0.419 0.368
Cl 0.684 0.524 0.944
Cl 0.040 0.355 0.643
Cl 0.803 0.626 0.645
Cl 0.905 0.303 0.960
Cl 0.448 0.170 0.371
Cl 0.834 0.987 0.078
Cl 0.549 0.213 0.050
Cl 0.685 0.909 0.363
Cs has 8 Cl at 3.34–3.98 Å; Na has 5 Cl at 2.63–2.84 Å; Li has 4 Cl at 2.36–2.50 Å; Ga has 3 Cl at 2.64–3.11 Å; Cu has 4 Cl at 2.28–2.66 Å; Ag has 5 Cl at 2.57–2.87 Å.
